# Optical properties: SrEuCdSe3O9, polymorph S803

The nominal charges in SrEuCdSe3O9 are Sr +2, Eu +2, Cd +2, Se +4 and O -2.

Optical properties of SrEuCdSe3O9 in polymorph S803
Structure: S803 (P-1), 60 atoms
Spins: parallel, the lowest order found in this cell; U − J: Eu 5.8 eV, as calculated in VASP for this composition, chosen within the range tried to match HSE06's gap
Method: independent electrons in r²SCAN+rVV10+U, shifted by -0.03 eV to HSE06's gap
Left out: excitons, local fields (not in the ±; a field response has them), transitions that need a phonon, spin–orbit coupling in the spectrum, bands over 24 eV up, transitions within an open shell
Not converged: absorption just above the edge, and so its onset and a film's efficiency


VASP, diagonal of the static dielectric tensor before the shift (principal values and birefringence use the whole tensor)
     E(ev)        X           Y           Z
    0.000000    3.693087    4.123688    4.144095

VASP, HSE06's levels at the band edges (eV)
 spin component 1
 k-point     5 :       0.5000    0.0000    0.5000
  band No.  band energies     occupation
    235       6.0591      1.00000
    236       6.0813      1.00000
    237       7.5325      0.00000
    238       7.6843      0.00000
 spin component 1
 k-point     1 :       0.0000    0.0000    0.0000
  band No.  band energies     occupation
    235       6.0546      1.00000
    236       6.0621      1.00000
    237       7.4601      0.00000
    238       7.7402      0.00000

Direct transitions in r²SCAN+rVV10+U, with oscillator strengths f along x, y, z
lowest: 1.429 eV at Γ in spin 1, (Eu f 98%) → (O p 41%, Se p 29% and Se d 15%), f = 0.0454, 0.0014, 0.0015
no single one among the 20 lowest at each point (from at most the 11 highest filled bands to at most the 7 lowest empty ones) has f ≥ 0.05

First and highest prominent peaks of the mean ε₂ below 11 eV
1.74 eV: 0.30, Eu f → O p 39% and Eu f → Se p 26%
7.36 eV: 3.55, O p → O p 27% and O p → Se p 23%
9.32 eV: 3.90, O p → O p 22% and O p → Se p 17%

Gap within each spin, in r²SCAN+U and in HSE06, both at 500 eV on a 2×2×1 mesh plus the band edges' points, with no rVV10 (eV)
spin 1: 1.42, 1.38
spin 2: 3.86, 4.79
with every transition shifted by one spin's change, 0.93 eV: mean permittivity 3.68, mean index at 1064 nm 1.932

Colour of daylight after 10 µm (CIELAB)
after the shift: L* 0, a* -1, b* 0
with no shift: L* 0, a* -1, b* 0

Values (± is the change between k-meshes, and at least the last digit)
Gap in r²SCAN+rVV10+U (eV): 1.41
Gap in HSE06 (eV): 1.38 ± 0.01
Least direct gap after the shift (eV): 1.39 ± 0.01
Gap in HSE06 with r²SCAN+U's spin–orbit change (eV): 1.19 ± 0.01
Mean electronic permittivity after the shift: 4.00 ± 0.01
Most that the missing bands could add to it, by the sum rule: 0.47
Mean permittivity with no shift: 3.99
Mean index at 1064 nm: 2.034 ± 0.003
Birefringence at 1064 nm without local fields: 0.140 ± 0.006
Energy at which absorption first reaches 1 per µm (eV): 1.57 ± 0.07
Absorption 0.5 eV above the least direct gap (1/µm): 1.3 ± 0.2
Ideal solar efficiency of a 500 nm film (%): 19.6 ± 0.1
Solar limit of a perfect absorber with the same gap (%): 33.6 ± 0.1



Wall time and hardware
r²SCAN+rVV10+U, self-consistent (for the spectrum), in VASP at 600 eV, 60 atoms of S803 (P-1), 8 k-points, 305 bands: 893 s on 60 CPU cores (AMD EPYC)
r²SCAN+rVV10+U, dielectric function at the held density (for the spectrum), in VASP at 600 eV, 60 atoms of S803 (P-1), 2 k-points, 510 bands: 142 s on 60 CPU cores (AMD EPYC)
r²SCAN+rVV10+U, dielectric function at the held density (for the spectrum), in VASP at 600 eV, 60 atoms of S803 (P-1), 8 k-points, 540 bands: 684 s on 60 CPU cores (AMD EPYC)
r²SCAN+rVV10+U, dipoles at single k-points at the held density (for the spectrum), in VASP at 600 eV, 60 atoms of S803 (P-1), 2 k-points, 360 bands: 260 s on 60 CPU cores (AMD EPYC)
r²SCAN+U, self-consistent (for HSE06's gap), in VASP at 500 eV, 60 atoms of S803 (P-1), 4 k-points, 302 bands: 782 s on 16 CPU cores (AMD EPYC)
r²SCAN+U, continued with the band edges' points (for HSE06's gap), in VASP at 500 eV, 60 atoms of S803 (P-1), 5 k-points, 304 bands: 426 s on 16 CPU cores (AMD EPYC)
HSE06, self-consistent from converged r²SCAN+U orbitals (for HSE06's gap), in VASP at 500 eV, 60 atoms of S803 (P-1), 5 k-points, 272 bands: 5064 s on 16 CPU cores (AMD EPYC)
r²SCAN+U, self-consistent (for the error bar of HSE06's gap), in VASP at 500 eV, 60 atoms of S803 (P-1), 2 k-points, 302 bands: 802 s on 16 CPU cores (AMD EPYC)
r²SCAN+U, continued with the band edges' points (for the error bar of HSE06's gap), in VASP at 500 eV, 60 atoms of S803 (P-1), 3 k-points, 304 bands: 477 s on 16 CPU cores (AMD EPYC)
HSE06, self-consistent from converged r²SCAN+U orbitals (for the error bar of HSE06's gap), in VASP at 500 eV, 60 atoms of S803 (P-1), 3 k-points, 272 bands: 3359 s on 16 CPU cores (AMD EPYC)
r²SCAN+U, self-consistent (for the spin–orbit change), in VASP at 500 eV, 60 atoms of S803 (P-1), 4 k-points, 302 bands: 761 s on 16 CPU cores (AMD EPYC)
r²SCAN+U, continued with the band edges' points (for the spin–orbit change), in VASP at 500 eV, 60 atoms of S803 (P-1), 5 k-points, 304 bands: 401 s on 16 CPU cores (AMD EPYC)
Rough PBE+U steps, only to start the orbitals of spinors (for the spin–orbit change), in VASP at 500 eV, 60 atoms of S803 (P-1), 4 k-points, 604 bands: 1237 s on 16 CPU cores (AMD EPYC)
r²SCAN+U with spin–orbit coupling, self-consistent (for the spin–orbit change), in VASP at 500 eV, 60 atoms of S803 (P-1), 4 k-points, 604 bands: 1292 s on 16 CPU cores (AMD EPYC)
r²SCAN+U with spin–orbit coupling, continued with the band edges' points (for the spin–orbit change), in VASP at 500 eV, 60 atoms of S803 (P-1), 5 k-points, 604 bands: 1107 s on 16 CPU cores (AMD EPYC)

Further known sources of error: the limited number of empty bands.
